# Phonons of ThO2 in DFT: Th4Sc2Pd2O13

Calculated with VASP (r²SCAN+rVV10) and phonopy.

## The displacements

| Run | Atom | Displacement (Å) | Energy above the undisplaced cell (meV) | Restoring force over displacement (eV/Å²) | Electronic steps |
| --- | --- | --- | --- | --- | --- |
| 1 | O 1 | 0.0107 −0.0160 0.0053 | 2.69 | 9.528 | 10 |
| 2 | Th 41 | 0.0107 −0.0160 0.0053 | 4.55 | 18.906 | 10 |
| 3 | O 1 | −0.0107 0.0160 −0.0053 | 2.71 | 9.794 | 11 |
| 4 | Th 41 | −0.0107 0.0160 −0.0053 | 4.54 | 18.908 | 11 |

## The run that the report quotes

```
DAV:   4    -0.195141695039E+04   -0.86177E-03   -0.93339E-02   952   0.106E+00    0.207E+00
DAV:   5    -0.195141549091E+04    0.14595E-02   -0.41971E-02   912   0.686E-01    0.920E-01
DAV:   6    -0.195141468650E+04    0.80441E-03   -0.90222E-03  1016   0.270E-01    0.181E-01
DAV:   7    -0.195141477743E+04   -0.90928E-04   -0.10961E-03  1008   0.911E-02    0.668E-02
DAV:   8    -0.195141480438E+04   -0.26947E-04   -0.23185E-04  1016   0.557E-02    0.484E-02
DAV:   9    -0.195141483383E+04   -0.29456E-04   -0.59848E-05   896   0.183E-02    0.290E-02
DAV:  10    -0.195141483206E+04    0.17667E-05   -0.15796E-05   728   0.185E-02
   1 F= -.19514148E+04 E0= -.19514148E+04  d E =-.753798E-34
```

```
  FREE ENERGIE OF THE ION-ELECTRON SYSTEM (eV)
  ---------------------------------------------------
  free  energy   TOTEN  =     -1951.41483206 eV

  energy  without entropy=    -1951.41483206  energy(sigma->0) =    -1951.41483206
 POSITION                                       TOTAL-FORCE (eV/Angst)
 -----------------------------------------------------------------------------------
      1.39739     -9.78174     -4.19217         0.021591     -0.032878      0.010518
      6.98696      1.39739     -4.19217         0.012796     -0.025865      0.017590
      6.98696      4.19217     -1.39739        -0.003330      0.001931      0.004261
     -1.39739     -1.39739     -4.19217         0.015829     -0.025547      0.004820
      4.19217     -6.98696      1.39739         0.001942     -0.010857     -0.003843
      4.19217      1.39739     -6.98696        -0.016808      0.000478     -0.002362
      1.39739     -1.39739     -1.39739        -0.002140      0.006273     -0.000995
     -1.39739     -4.19217     -6.98696         0.001396      0.013660      0.003762
      1.39739     -4.19217     -4.19217        -0.007252      0.023687     -0.007258
      4.19217     -4.19217     -1.39739         0.004046      0.003114     -0.000267
     -1.39739      1.39739     -6.98696         0.025281     -0.028726      0.007897
      1.39739      1.39739     -4.19217        -0.004375     -0.005768      0.002587
      6.98696     -4.19217      1.39739        -0.002408     -0.000151     -0.016360
      4.19217      1.39739     -1.39739        -0.001019     -0.002888      0.011494
      1.39739     -1.39739     -6.98696        -0.012281     -0.003825      0.005212
      4.19217     -1.39739     -4.19217         0.002935     -0.002061     -0.000457
      6.98696     -1.39739     -1.39739         0.005083     -0.004132     -0.005790
      1.39739      4.19217     -6.98696         0.005454      0.008428      0.000734
      4.19217      4.19217     -4.19217        -0.008283      0.010837     -0.001250
      4.19217     -4.19217     -6.98696         0.005559      0.005682     -0.005598
      4.19217     -6.98696     -1.39739         0.023342     -0.032656      0.010896
      4.19217     -4.19217      1.39739        -0.000729      0.006475     -0.000903
     -1.39739     -4.19217     -4.19217        -0.005770      0.024004     -0.007245
      1.39739      1.39739     -1.39739         0.000490     -0.010776     -0.003916
      1.39739     -6.98696     -4.19217         0.009792     -0.020615      0.000340
      1.39739     -4.19217     -1.39739         0.000035      0.013777      0.003666
     -1.39739     -1.39739     -6.98696         0.016586     -0.028097      0.015764
      1.39739     -1.39739     -4.19217        -0.018418      0.000677     -0.002432
      4.19217     -1.39739     -1.39739        -0.001906      0.002024      0.004272
      1.39739     -4.19217     -6.98696        -0.009726      0.011088     -0.001090
      6.98696     -4.19217     -1.39739         0.004260      0.005918     -0.005559
      4.19217      4.19217     -1.39739         0.006539     -0.003942     -0.005847
      4.19217     -4.19217     -4.19217         0.006752      0.008553      0.000790
      1.39739      1.39739     -6.98696         0.001682     -0.001956     -0.000458
      4.19217      1.39739     -4.19217        -0.010862     -0.003540      0.005119
      6.98696      1.39739     -1.39739        -0.002276     -0.002760      0.011577
      4.19217     -1.39739     -6.98696        -0.003023     -0.005483      0.002588
      4.19217      6.98696     -4.19217        -0.000988      0.000015     -0.016500
      1.39739      4.19217     -9.78174         0.002775      0.003145     -0.000217
      6.98696     -1.39739     -4.19217         0.023439     -0.029336      0.008699
      2.80547     -8.40038     -2.78944        -0.201655      0.303428     -0.101217
      2.79478     -5.58957     -0.00000        -0.021348     -0.017474     -0.028957
      2.79478      2.79478     -8.38435         0.001378     -0.017081      0.001508
      0.00000      0.00000     -2.79478         0.034275      0.038401      0.037874
      0.00000     -8.38435     -5.58957         0.033937      0.037663      0.037170
      0.00000     -5.58957     -2.79478         0.065199     -0.065261     -0.006928
      2.79478      0.00000      0.00000        -0.021624     -0.017052     -0.029109
     -0.00000     -2.79478     -5.58957         0.066601     -0.066407     -0.007438
      2.79478     -2.79478     -2.79478         0.001760     -0.016999      0.001506
      5.58957     -2.79478      0.00000         0.002023     -0.011911      0.003944
      0.00000      2.79478     -5.58957        -0.022227     -0.008498     -0.010093
      2.79478      2.79478     -2.79478         0.001439      0.004430      0.002720
      2.79478     -5.58957     -5.58957        -0.021179     -0.049047      0.050703
      0.00000      0.00000     -8.38435         0.009573      0.035378     -0.020017
      2.79478     -0.00000     -5.58957         0.016007      0.012080     -0.003971
      5.58957      0.00000     -2.79478         0.009832      0.035179     -0.020282
      8.38435      0.00000      0.00000         0.001629      0.004665      0.002666
      2.79478      5.58957     -5.58957        -0.021977     -0.049656      0.051752
      5.58957      5.58957     -2.79478         0.002153     -0.011769      0.003993
      5.58957     -2.79478     -5.58957        -0.021808     -0.007976     -0.010063
 -----------------------------------------------------------------------------------
    total drift:                                0.000198     -0.000170     -0.000197
```

## Frequencies at the wave vectors that the supercell holds, in THz

(−0.100, −0.450, −0.150): 2.82 3.20 5.01 8.70 10.53 11.34 12.19 13.51 16.81

(0.200, −0.100, 0.300): 2.88 3.04 5.28 8.03 9.08 9.78 13.17 13.71 17.56

(−0.400, 0.200, 0.400): 3.35 4.32 5.43 7.55 7.97 10.64 12.02 14.05 17.38

(0.000, −0.500, 0.500): 3.46 3.46 6.05 6.63 8.11 8.11 13.35 13.35 17.91

(−0.500, −0.250, 0.250): 3.52 5.08 5.08 6.67 7.39 11.36 11.36 14.16 17.44

Further known sources of error: the phonons' missing dipole–dipole term.
